# A pull to the peak of the stress for F1-1: K2Ca2Ge3F18

Its self-consistent runs, the preliminary ones and those for corrections included. Energies and band edges depend on the cutoff and k-points, and different programs and functionals share no zero. A gap that is reported also takes in k-points off these meshes
| Program | Functional | Cutoff (eV) | Cell | Å³/atom | k-points | Energy (eV) | Band edges on its mesh (eV) | Pressure (GPa) | Largest force (eV/Å) |
| --- | --- | --- | --- | --- | --- | --- | --- | --- | --- |
| Our DFT code | r2scan+rvv10 | 500 | K4Ca4Ge6F36 | 13.857 | 8 | −68455.16647 | 0.8202 7.9469 | 0.000 | 0.0038 |
| Our DFT code | r2scan+rvv10 | 500 | K4Ca4Ge6F36 | 13.857 | 22 | −68455.16651 | 0.8202 7.9469 | 0.000 | 0.0038 |
| Our DFT code | r2scan+rvv10 | 500 | K4Ca4Ge6F36 | 13.918 | 12 | −68455.15929 | 0.7802 7.8988 | −0.149 | 0.0017 |
| Our DFT code | r2scan+rvv10 | 500 | K4Ca4Ge6F36 | 14.057 | 12 | −68455.14145 | 0.7021 7.7721 | −0.621 | 0.0024 |
| Our DFT code | r2scan+rvv10 | 500 | K4Ca4Ge6F36 | 14.057 | 12 | −68455.14336 | 0.6948 7.7828 | −0.545 | 0.0010 |
| Our DFT code | r2scan+rvv10 | 500 | K4Ca4Ge6F36 | 13.917 | 12 | −68455.15149 | 0.7876 7.8961 | −0.177 | 0.0005 |
| Our DFT code | r2scan+rvv10 | 500 | K4Ca4Ge6F36 | 13.901 | 12 | −68455.15968 | 0.7919 7.9128 | −0.101 | 0.0002 |
| Our DFT code | r2scan+rvv10 | 500 | K4Ca4Ge6F36 | 13.903 | 12 | −68455.15964 | 0.7907 7.9110 | −0.107 | 0.0006 |
| Our DFT code | r2scan+rvv10 | 500 | K4Ca4Ge6F36 | 14.030 | 12 | −68455.06055 | 0.7188 7.8091 | −0.396 | 0.0012 |
| Our DFT code | r2scan+rvv10 | 500 | K4Ca4Ge6F36 | 14.033 | 12 | −68455.06063 | 0.7163 7.8072 | −0.397 | 0.0004 |
| Our DFT code | r2scan+rvv10 | 500 | K4Ca4Ge6F36 | 14.037 | 12 | −68455.06065 | 0.7135 7.8034 | −0.411 | 0.0021 |
| Our DFT code | r2scan+rvv10 | 500 | K4Ca4Ge6F36 | 14.196 | 12 | −68454.75920 | 0.6434 7.6704 | −0.788 | 0.0018 |
| Our DFT code | r2scan+rvv10 | 500 | K4Ca4Ge6F36 | 14.202 | 12 | −68454.75938 | 0.6389 7.6657 | −0.799 | 0.0006 |
| Our DFT code | r2scan+rvv10 | 500 | K4Ca4Ge6F36 | 14.343 | 12 | −68454.25867 | 0.5972 7.5378 | −1.174 | 0.0008 |
| Our DFT code | r2scan+rvv10 | 500 | K4Ca4Ge6F36 | 14.379 | 12 | −68454.25943 | 0.5741 7.5111 | −1.249 | 0.0021 |
| Our DFT code | r2scan+rvv10 | 500 | K4Ca4Ge6F36 | 14.535 | 12 | −68453.56343 | 0.5146 7.3764 | −1.410 | 0.0019 |
| Our DFT code | r2scan+rvv10 | 500 | K4Ca4Ge6F36 | 14.588 | 12 | −68453.56944 | 0.4818 7.3379 | −1.463 | 0.0077 |
| Our DFT code | r2scan+rvv10 | 500 | K4Ca4Ge6F36 | 14.630 | 12 | −68453.57106 | 0.4551 7.3083 | −1.487 | 0.0070 |
| Our DFT code | r2scan+rvv10 | 500 | K4Ca4Ge6F36 | 14.864 | 12 | −68452.84832 | 0.3886 7.1303 | −1.545 | 0.0024 |
| Our DFT code | r2scan+rvv10 | 500 | K4Ca4Ge6F36 | 14.938 | 12 | −68452.85508 | 0.3373 7.0784 | −1.605 | 0.0098 |
| Our DFT code | r2scan+rvv10 | 500 | K4Ca4Ge6F36 | 15.232 | 12 | −68452.56941 | 0.2705 6.9400 | −1.638 | 0.0015 |
| Our DFT code | r2scan+rvv10 | 500 | K4Ca4Ge6F36 | 14.720 | 12 | −68452.79750 | 0.5630 7.2629 | −1.351 | 0.0021 |
| Our DFT code | r2scan+rvv10 | 500 | K4Ca4Ge6F36 | 14.207 | 12 | −68452.89027 | 0.8611 7.6344 | −0.078 | 0.0038 |
| Our DFT code | r2scan+rvv10 | 500 | K4Ca4Ge6F36 | 14.284 | 12 | −68452.93020 | 0.8086 7.5676 | −0.323 | 0.0089 |
| Our DFT code | r2scan+rvv10 | 500 | K4Ca4Ge6F36 | 14.351 | 12 | −68452.95585 | 0.7604 7.5187 | −0.297 | 0.0022 |
| Our DFT code | r2scan+rvv10 | 500 | K4Ca4Ge6F36 | 14.630 | 12 | −68453.03449 | 0.5664 7.3194 | −0.319 | 0.0053 |
| Our DFT code | r2scan+rvv10 | 500 | K4Ca4Ge6F36 | 14.788 | 12 | −68453.05800 | 0.4670 7.2131 | −0.456 | 0.0036 |
| Our DFT code | r2scan+rvv10 | 500 | K4Ca4Ge6F36 | 14.835 | 12 | −68453.07214 | 0.4405 7.1873 | −0.430 | 0.0035 |
| Our DFT code | r2scan+rvv10 | 500 | K4Ca4Ge6F36 | 14.814 | 12 | −68453.07354 | 0.4536 7.2037 | −0.359 | 0.0020 |
| Our DFT code | r2scan+rvv10 | 500 | K4Ca4Ge6F36 | 14.799 | 12 | −68453.07360 | 0.4628 7.2147 | −0.342 | 0.0054 |
| Our DFT code | r2scan+rvv10 | 500 | K4Ca4Ge6F36 | 14.800 | 12 | −68453.07356 | 0.4622 7.2129 | −0.351 | 0.0083 |
| Our DFT code | r2scan+rvv10 | 500 | K4Ca4Ge6F36 | 14.800 | 12 | −68453.07360 | 0.4619 7.2126 | −0.353 | 0.0053 |
| Our DFT code | r2scan+rvv10 | 500 | K4Ca4Ge6F36 | 14.795 | 12 | −68453.07363 | 0.4643 7.2166 | −0.339 | 0.0031 |
| Our DFT code | r2scan+rvv10 | 500 | K4Ca4Ge6F36 | 14.786 | 12 | −68453.22082 | 0.3841 7.1922 | −1.488 | 0.0028 |
| Our DFT code | r2scan+rvv10 | 500 | K4Ca4Ge6F36 | 14.808 | 12 | −68453.22110 | 0.3716 7.1752 | −1.528 | 0.0081 |
| Our DFT code | r2scan+rvv10 | 500 | K4Ca4Ge6F36 | 15.087 | 12 | −68452.47009 | 0.3233 6.9792 | −1.750 | 0.0062 |
| Our DFT code | r2scan+rvv10 | 500 | K4Ca4Ge6F36 | 15.053 | 12 | −68452.47087 | 0.3411 7.0046 | −1.666 | 0.0044 |
| Our DFT code | r2scan+rvv10 | 500 | K4Ca4Ge6F36 | 15.056 | 12 | −68452.47125 | 0.3396 7.0021 | −1.684 | 0.0109 |
| Our DFT code | r2scan+rvv10 | 500 | K4Ca4Ge6F36 | 14.997 | 12 | −68452.66501 | 0.3384 7.0403 | −1.625 | 0.0042 |
| Our DFT code | r2scan+rvv10 | 500 | K4Ca4Ge6F36 | 15.113 | 12 | −68452.65809 | 0.3320 7.0101 | −1.766 | 0.0032 |
| Our DFT code | r2scan+rvv10 | 500 | K4Ca4Ge6F36 | 14.547 | 12 | −68452.90439 | 0.6565 7.3779 | −1.391 | 0.0019 |
| Our DFT code | r2scan+rvv10 | 500 | K4Ca4Ge6F36 | 14.151 | 12 | −68452.98635 | 0.8931 7.6662 | −0.438 | 0.0017 |
| Our DFT code | r2scan+rvv10 | 500 | K4Ca4Ge6F36 | 14.260 | 12 | −68453.01060 | 0.8223 7.5813 | −0.558 | 0.0018 |
| Our DFT code | r2scan+rvv10 | 500 | K4Ca4Ge6F36 | 14.397 | 12 | −68453.04207 | 0.7279 7.4893 | −0.350 | 0.0084 |
| Our DFT code | r2scan+rvv10 | 500 | K4Ca4Ge6F36 | 14.726 | 12 | −68453.08896 | 0.5025 7.2602 | −0.307 | 0.0088 |
| Our DFT code | r2scan+rvv10 | 500 | K4Ca4Ge6F36 | 14.756 | 12 | −68453.10473 | 0.4867 7.2466 | −0.291 | 0.0016 |
| Our DFT code | r2scan+rvv10 | 500 | K4Ca4Ge6F36 | 14.780 | 12 | −68453.10712 | 0.4742 7.2332 | −0.270 | 0.0063 |
| Our DFT code | r2scan+rvv10 | 500 | K4Ca4Ge6F36 | 14.758 | 12 | −68453.10698 | 0.4866 7.2494 | −0.242 | 0.0089 |
| Our DFT code | r2scan+rvv10 | 500 | K4Ca4Ge6F36 | 14.769 | 12 | −68453.10726 | 0.4802 7.2409 | −0.257 | 0.0048 |
| Our DFT code | r2scan+rvv10 | 500 | K4Ca4Ge6F36 | 14.770 | 12 | −68453.10725 | 0.4799 7.2402 | −0.262 | 0.0053 |
| Our DFT code | r2scan+rvv10 | 500 | K4Ca4Ge6F36 | 14.767 | 12 | −68453.10725 | 0.4810 7.2430 | −0.246 | 0.0052 |
| Our DFT code | r2scan+rvv10 | 500 | K4Ca4Ge6F36 | 14.770 | 12 | −68453.10728 | 0.4796 7.2398 | −0.263 | 0.0047 |
